# Ordering by a cluster expansion and Monte Carlo: Al2ZnW3O13

DFT here is VASP in r²SCAN+rVV10.

## The cells

The lattice of Al2ZnW3O13 (F3), in its primitive cell (Å, degrees and fractional coordinates), with the shared sites' fillings Al 0.667, Zn 0.333
P1; a 7.340, b 7.408, c 9.622, α 99.3, β 99.0, γ 118.2
Al/Zn 0.731 0.855 0.518
Al/Zn 0.979 0.238 0.014
Al/Zn 0.707 0.795 0.018
Al/Zn 0.229 0.594 0.511
Al/Zn 0.175 0.981 0.050
Al/Zn 0.274 0.660 0.010
W 0.983 0.651 0.259
W 0.982 0.794 0.752
W 0.495 0.474 0.254
W 0.674 0.159 0.275
W 0.309 0.313 0.764
W 0.492 1.000 0.782
O 0.800 0.091 0.137
O 0.165 0.372 0.894
O 0.743 0.213 0.879
O 0.059 0.703 0.911
O 0.962 0.823 0.148
O 0.234 0.250 0.142
O 0.994 0.011 0.661
O 0.797 0.707 0.371
O 0.535 0.291 0.361
O 0.414 0.152 0.667
O 0.161 0.739 0.660
O 0.952 0.426 0.372
O 0.398 0.957 0.148
O 0.082 0.526 0.128
O 0.512 0.648 0.128
O 0.469 0.820 0.903
O 0.915 0.948 0.920
O 0.564 0.519 0.873
O 0.706 0.027 0.405
O 0.422 0.592 0.398
O 0.547 0.864 0.633
O 0.247 0.414 0.621
O 0.220 0.812 0.398
O 0.731 0.611 0.639
O 0.297 0.076 0.882
O 0.681 0.396 0.159

The last line of VASP's OSZICAR on the fine mesh, in eV for the primitive cell
F3-2, 38 atoms: 1 F= -.60757472E+03 E0= -.60757472E+03  d E =-.164337E-56
F3-1, 38 atoms: 1 F= -.60750616E+03 E0= -.60750616E+03  d E =-.337039E-38
O3, 38 atoms: 1 F= -.60736368E+03 E0= -.60736368E+03  d E =-.660863E-46
O4, 38 atoms: 1 F= -.60731606E+03 E0= -.60731606E+03  d E =-.816052E-30
O5, 38 atoms: 1 F= -.60730384E+03 E0= -.60730384E+03  d E =-.318275E-33
O6, 38 atoms: 1 F= -.60727920E+03 E0= -.60727920E+03  d E =-.364616E-35
O7, 38 atoms: 1 F= -.60724807E+03 E0= -.60724807E+03  d E =-.113276E-29
O8, 38 atoms: 1 F= -.60719522E+03 E0= -.60719522E+03  d E =-.173223E-18
O9, 38 atoms: 1 F= -.60713518E+03 E0= -.60713518E+03  d E =-.237622E-28
O10, 38 atoms: 1 F= -.60712556E+03 E0= -.60712556E+03  d E =-.401119E-23
O11, 38 atoms: 1 F= -.60710607E+03 E0= -.60710607E+03  d E =-.580652E-20
O12, 38 atoms: 1 F= -.60702723E+03 E0= -.60702723E+03  d E =-.443123E-47
O13, 38 atoms: 1 F= -.60699506E+03 E0= -.60699506E+03  d E =-.205049E-17
O14, 38 atoms: 1 F= -.60697626E+03 E0= -.60697626E+03  d E =-.536329E-22
O15, 38 atoms: 1 F= -.60676908E+03 E0= -.60676908E+03  d E =-.250954E-81

Orderings in DFT, in meV per atom from the lowest. Those without an earlier name are named O with their rank
| Ordering | Atoms | Space group | Volume (Å³/atom) | Gap in r²SCAN+rVV10 (eV) | DFT | Predicted with it left out |
| --- | --- | --- | --- | --- | --- | --- |
| F3-2 | 38 | P1 | 11.61 | 3.275 | 0.00 | 0.74 |
| F3-1 | 38 | P1 | 11.62 | 3.288 | 1.80 | 5.98 |
| O3 | 38 | P1 | 11.50 | 3.231 | 5.55 | 4.97 |
| O4 | 38 | P1 | 11.57 | 3.252 | 6.81 | 7.37 |
| O5 | 38 | P1 | 11.57 | 3.390 | 7.13 | 7.98 |
| O6 | 38 | P1 | 11.47 | 3.261 | 7.78 | 7.48 |
| O7 | 38 | P1 | 11.60 | 3.333 | 8.60 | 8.76 |
| O8 | 38 | P1 | 11.46 | 3.308 | 9.99 | 9.10 |
| O9 | 38 | P1 | 11.57 | 3.306 | 11.57 | 15.41 |
| O10 | 38 | P1 | 11.44 | 3.297 | 11.82 | 9.61 |
| O11 | 38 | P1 | 11.57 | 3.294 | 12.33 | 12.46 |
| O12 | 38 | P1 | 11.55 | 3.329 | 14.41 | 13.52 |
| O13 | 38 | P1 | 11.53 | 3.295 | 15.25 | 15.33 |
| O14 | 38 | P1 | 11.44 | 3.278 | 15.75 | 11.17 |
| O15 | 38 | P1 | 11.49 | 3.204 | 21.20 | 19.78 |

## The lowest new orderings as DFT relaxed them

O3: a 7.352, b 7.392, c 9.635, α 98.9, β 99.3, γ 118.6
Zn 0.744 0.869 0.531
Al 0.987 0.235 0.012
Al 0.705 0.797 0.018
Al 0.236 0.618 0.515
Zn 0.192 0.990 0.065
Al 0.277 0.660 0.014
W 0.975 0.640 0.254
W 0.985 0.798 0.762
W 0.495 0.477 0.262
W 0.678 0.157 0.273
W 0.314 0.321 0.761
W 0.491 0.004 0.787
O 0.807 0.090 0.131
O 0.172 0.379 0.900
O 0.756 0.206 0.881
O 0.061 0.690 0.907
O 0.938 0.807 0.143
O 0.229 0.263 0.139
O 0.024 0.033 0.679
O 0.794 0.695 0.368
O 0.526 0.280 0.354
O 0.432 0.172 0.672
O 0.160 0.747 0.660
O 0.959 0.427 0.376
O 0.405 0.933 0.154
O 0.078 0.517 0.120
O 0.515 0.652 0.127
O 0.469 0.817 0.910
O 0.904 0.946 0.917
O 0.571 0.531 0.879
O 0.718 0.037 0.407
O 0.394 0.570 0.395
O 0.520 0.851 0.631
O 0.250 0.432 0.623
O 0.215 0.800 0.397
O 0.735 0.614 0.644
O 0.313 0.082 0.885
O 0.682 0.385 0.158
Energy 5.55 meV per atom.

O4: a 7.337, b 7.460, c 9.658, α 99.1, β 99.1, γ 118.9
Zn 0.741 0.873 0.525
Al 0.987 0.235 0.016
Al 0.709 0.800 0.023
Al 0.236 0.612 0.516
Al 0.174 0.978 0.045
Zn 0.274 0.658 0.012
W 0.980 0.645 0.255
W 0.977 0.791 0.750
W 0.497 0.477 0.262
W 0.677 0.164 0.273
W 0.316 0.323 0.766
W 0.495 0.005 0.788
O 0.806 0.089 0.133
O 0.163 0.357 0.896
O 0.761 0.210 0.880
O 0.050 0.707 0.910
O 0.965 0.823 0.145
O 0.236 0.244 0.134
O 0.017 0.024 0.675
O 0.802 0.699 0.369
O 0.538 0.295 0.362
O 0.426 0.168 0.676
O 0.154 0.735 0.658
O 0.957 0.425 0.378
O 0.395 0.968 0.149
O 0.069 0.504 0.129
O 0.532 0.658 0.137
O 0.487 0.828 0.906
O 0.917 0.952 0.926
O 0.572 0.534 0.883
O 0.698 0.027 0.398
O 0.389 0.563 0.392
O 0.520 0.852 0.630
O 0.250 0.430 0.627
O 0.220 0.796 0.400
O 0.720 0.606 0.641
O 0.309 0.074 0.890
O 0.686 0.392 0.159
Energy 6.81 meV per atom.

O5: a 7.373, b 7.389, c 9.679, α 99.0, β 99.3, γ 118.7
Zn 0.740 0.873 0.529
Zn 0.984 0.242 0.016
Al 0.709 0.795 0.020
Al 0.234 0.612 0.516
Al 0.173 0.976 0.046
Al 0.284 0.668 0.015
W 0.982 0.648 0.257
W 0.977 0.788 0.753
W 0.496 0.479 0.263
W 0.677 0.161 0.273
W 0.315 0.324 0.764
W 0.489 0.001 0.787
O 0.794 0.073 0.139
O 0.182 0.394 0.894
O 0.748 0.213 0.869
O 0.073 0.706 0.916
O 0.962 0.826 0.146
O 0.250 0.243 0.136
O 0.014 0.022 0.679
O 0.794 0.704 0.366
O 0.537 0.294 0.360
O 0.414 0.155 0.671
O 0.152 0.729 0.661
O 0.959 0.425 0.375
O 0.391 0.954 0.145
O 0.102 0.547 0.133
O 0.516 0.654 0.126
O 0.478 0.821 0.912
O 0.912 0.931 0.921
O 0.576 0.528 0.878
O 0.694 0.032 0.405
O 0.385 0.565 0.389
O 0.517 0.843 0.632
O 0.252 0.425 0.620
O 0.213 0.801 0.408
O 0.726 0.599 0.642
O 0.306 0.076 0.890
O 0.695 0.395 0.160
Energy 7.13 meV per atom.

O6: a 7.347, b 7.377, c 9.621, α 99.0, β 99.0, γ 118.5
Al 0.734 0.840 0.523
Al 0.979 0.236 0.017
Al 0.702 0.795 0.015
Zn 0.233 0.596 0.509
Zn 0.185 0.991 0.066
Al 0.272 0.659 0.012
W 0.982 0.649 0.259
W 0.991 0.802 0.762
W 0.496 0.469 0.252
W 0.673 0.148 0.279
W 0.311 0.313 0.767
W 0.497 0.003 0.783
O 0.798 0.084 0.133
O 0.166 0.374 0.903
O 0.747 0.214 0.895
O 0.055 0.686 0.905
O 0.930 0.800 0.140
O 0.218 0.265 0.152
O 0.004 0.021 0.662
O 0.803 0.703 0.373
O 0.527 0.276 0.357
O 0.433 0.168 0.673
O 0.172 0.757 0.666
O 0.942 0.418 0.362
O 0.400 0.933 0.153
O 0.078 0.520 0.123
O 0.510 0.648 0.124
O 0.465 0.813 0.907
O 0.905 0.950 0.918
O 0.568 0.528 0.878
O 0.720 0.024 0.411
O 0.453 0.612 0.405
O 0.576 0.889 0.643
O 0.249 0.413 0.625
O 0.223 0.825 0.390
O 0.740 0.634 0.633
O 0.297 0.079 0.882
O 0.668 0.387 0.155
Energy 7.78 meV per atom.

O7: a 7.351, b 7.409, c 9.628, α 98.9, β 98.8, γ 118.2
Al 0.724 0.835 0.519
Al 0.982 0.241 0.017
Zn 0.709 0.790 0.019
Zn 0.229 0.588 0.511
Al 0.176 0.985 0.049
Al 0.273 0.664 0.013
W 0.988 0.657 0.263
W 0.983 0.799 0.755
W 0.496 0.469 0.250
W 0.676 0.152 0.278
W 0.309 0.310 0.769
W 0.496 0.998 0.784
O 0.807 0.105 0.137
O 0.165 0.380 0.903
O 0.747 0.210 0.891
O 0.063 0.711 0.919
O 0.988 0.841 0.158
O 0.227 0.247 0.142
O 0.992 0.011 0.660
O 0.805 0.708 0.372
O 0.528 0.278 0.356
O 0.416 0.151 0.672
O 0.163 0.748 0.667
O 0.935 0.415 0.366
O 0.393 0.953 0.142
O 0.079 0.521 0.125
O 0.492 0.645 0.130
O 0.451 0.808 0.899
O 0.933 0.966 0.924
O 0.565 0.511 0.871
O 0.708 0.014 0.405
O 0.452 0.603 0.406
O 0.572 0.882 0.642
O 0.245 0.405 0.625
O 0.226 0.808 0.398
O 0.733 0.624 0.634
O 0.298 0.079 0.888
O 0.680 0.408 0.156
Energy 8.60 meV per atom.

O8: a 7.309, b 7.416, c 9.566, α 99.1, β 99.1, γ 118.0
Al 0.726 0.836 0.524
Al 0.983 0.238 0.013
Zn 0.710 0.789 0.017
Al 0.239 0.616 0.515
Zn 0.200 0.997 0.068
Al 0.276 0.660 0.013
W 0.981 0.645 0.260
W 0.987 0.805 0.763
W 0.494 0.468 0.257
W 0.686 0.153 0.283
W 0.301 0.311 0.754
W 0.490 0.003 0.783
O 0.814 0.110 0.139
O 0.166 0.378 0.898
O 0.749 0.210 0.883
O 0.056 0.691 0.907
O 0.972 0.830 0.163
O 0.222 0.264 0.150
O 0.996 0.020 0.658
O 0.798 0.700 0.376
O 0.531 0.275 0.358
O 0.417 0.157 0.663
O 0.161 0.748 0.659
O 0.961 0.424 0.381
O 0.413 0.935 0.156
O 0.076 0.520 0.121
O 0.499 0.636 0.128
O 0.452 0.817 0.901
O 0.921 0.963 0.915
O 0.557 0.510 0.864
O 0.720 0.018 0.412
O 0.432 0.594 0.408
O 0.538 0.860 0.630
O 0.245 0.428 0.616
O 0.224 0.797 0.402
O 0.735 0.639 0.636
O 0.299 0.080 0.877
O 0.684 0.396 0.162
Energy 9.99 meV per atom.

O9: a 7.299, b 7.488, c 9.552, α 99.0, β 99.0, γ 117.9
Al 0.718 0.835 0.517
Al 0.982 0.236 0.015
Zn 0.710 0.789 0.019
Al 0.237 0.610 0.516
Al 0.178 0.981 0.049
Zn 0.275 0.656 0.010
W 0.983 0.647 0.261
W 0.982 0.802 0.752
W 0.493 0.465 0.258
W 0.686 0.160 0.283
W 0.303 0.313 0.758
W 0.496 0.007 0.783
O 0.815 0.110 0.141
O 0.156 0.355 0.893
O 0.754 0.214 0.881
O 0.052 0.714 0.913
O 0.994 0.838 0.161
O 0.231 0.243 0.142
O 0.987 0.013 0.656
O 0.802 0.703 0.377
O 0.544 0.292 0.369
O 0.408 0.153 0.663
O 0.155 0.740 0.658
O 0.960 0.423 0.383
O 0.409 0.977 0.152
O 0.067 0.505 0.129
O 0.514 0.640 0.138
O 0.469 0.828 0.897
O 0.932 0.967 0.924
O 0.558 0.509 0.867
O 0.708 0.013 0.406
O 0.428 0.590 0.407
O 0.537 0.862 0.627
O 0.245 0.428 0.620
O 0.224 0.791 0.403
O 0.725 0.633 0.636
O 0.299 0.076 0.883
O 0.688 0.400 0.165
Energy 11.57 meV per atom.

O10: a 7.313, b 7.421, c 9.568, α 99.1, β 99.2, γ 118.3
Al 0.729 0.840 0.523
Al 0.980 0.231 0.015
Al 0.704 0.796 0.017
Al 0.243 0.621 0.514
Zn 0.189 0.985 0.064
Zn 0.268 0.653 0.008
W 0.978 0.642 0.258
W 0.986 0.802 0.758
W 0.497 0.470 0.257
W 0.685 0.156 0.286
W 0.304 0.317 0.757
W 0.495 0.009 0.785
O 0.807 0.088 0.137
O 0.156 0.351 0.893
O 0.755 0.217 0.884
O 0.030 0.677 0.896
O 0.940 0.803 0.143
O 0.226 0.261 0.148
O 1.000 0.023 0.658
O 0.803 0.704 0.377
O 0.541 0.289 0.366
O 0.426 0.171 0.668
O 0.165 0.750 0.658
O 0.965 0.427 0.381
O 0.415 0.952 0.166
O 0.064 0.503 0.127
O 0.529 0.647 0.132
O 0.482 0.833 0.906
O 0.904 0.949 0.918
O 0.560 0.529 0.874
O 0.722 0.024 0.417
O 0.432 0.599 0.405
O 0.540 0.867 0.629
O 0.250 0.435 0.620
O 0.223 0.801 0.398
O 0.731 0.640 0.632
O 0.298 0.074 0.878
O 0.681 0.386 0.163
Energy 11.82 meV per atom.

O11: a 7.333, b 7.437, c 9.642, α 99.0, β 99.0, γ 118.6
Al 0.727 0.839 0.517
Al 0.978 0.235 0.019
Al 0.705 0.798 0.019
Zn 0.231 0.587 0.510
Al 0.167 0.976 0.046
Zn 0.269 0.657 0.009
W 0.985 0.651 0.260
W 0.985 0.797 0.749
W 0.495 0.468 0.250
W 0.671 0.153 0.279
W 0.315 0.316 0.774
W 0.503 0.005 0.783
O 0.797 0.084 0.134
O 0.157 0.353 0.899
O 0.753 0.220 0.892
O 0.045 0.706 0.910
O 0.957 0.819 0.142
O 0.224 0.242 0.142
O 0.998 0.014 0.659
O 0.808 0.706 0.373
O 0.534 0.289 0.363
O 0.426 0.164 0.677
O 0.168 0.749 0.664
O 0.938 0.416 0.366
O 0.391 0.967 0.149
O 0.069 0.506 0.132
O 0.528 0.655 0.133
O 0.483 0.824 0.903
O 0.915 0.955 0.926
O 0.572 0.530 0.884
O 0.708 0.017 0.405
O 0.449 0.607 0.402
O 0.578 0.892 0.640
O 0.252 0.414 0.632
O 0.226 0.815 0.393
O 0.728 0.627 0.630
O 0.295 0.073 0.888
O 0.674 0.394 0.158
Energy 12.33 meV per atom.

O12: a 7.374, b 7.372, c 9.644, α 98.8, β 99.2, γ 118.4
Al 0.725 0.835 0.519
Zn 0.976 0.243 0.018
Al 0.705 0.793 0.017
Zn 0.234 0.592 0.510
Al 0.165 0.975 0.047
Al 0.280 0.668 0.014
W 0.989 0.656 0.263
W 0.982 0.794 0.753
W 0.498 0.468 0.250
W 0.672 0.150 0.280
W 0.314 0.317 0.771
W 0.495 1.000 0.783
O 0.784 0.068 0.139
O 0.177 0.391 0.896
O 0.735 0.225 0.886
O 0.069 0.707 0.917
O 0.953 0.820 0.143
O 0.235 0.240 0.146
O 0.994 0.011 0.662
O 0.804 0.710 0.372
O 0.536 0.287 0.362
O 0.414 0.151 0.671
O 0.163 0.741 0.668
O 0.942 0.416 0.362
O 0.387 0.953 0.146
O 0.102 0.548 0.135
O 0.511 0.650 0.123
O 0.472 0.817 0.909
O 0.909 0.934 0.919
O 0.575 0.526 0.878
O 0.707 0.020 0.412
O 0.448 0.607 0.400
O 0.573 0.881 0.643
O 0.255 0.408 0.623
O 0.222 0.824 0.402
O 0.731 0.621 0.629
O 0.290 0.076 0.887
O 0.680 0.399 0.157
Energy 14.41 meV per atom.

O13: a 7.358, b 7.404, c 9.580, α 98.6, β 99.5, γ 118.1
Al 0.716 0.832 0.521
Zn 0.977 0.242 0.015
Zn 0.710 0.787 0.018
Al 0.237 0.610 0.515
Al 0.177 0.979 0.050
Al 0.283 0.667 0.014
W 0.987 0.652 0.263
W 0.981 0.796 0.754
W 0.498 0.470 0.257
W 0.683 0.156 0.285
W 0.304 0.315 0.757
W 0.488 0.001 0.782
O 0.803 0.095 0.148
O 0.177 0.393 0.891
O 0.740 0.218 0.869
O 0.072 0.710 0.919
O 0.992 0.845 0.163
O 0.246 0.242 0.144
O 0.987 0.010 0.659
O 0.798 0.709 0.375
O 0.542 0.290 0.366
O 0.398 0.142 0.661
O 0.152 0.731 0.661
O 0.960 0.424 0.381
O 0.400 0.958 0.149
O 0.097 0.545 0.134
O 0.499 0.641 0.128
O 0.461 0.823 0.905
O 0.929 0.945 0.918
O 0.564 0.508 0.861
O 0.704 0.016 0.415
O 0.425 0.591 0.403
O 0.532 0.851 0.631
O 0.246 0.421 0.612
O 0.221 0.799 0.411
O 0.727 0.626 0.632
O 0.296 0.076 0.882
O 0.694 0.406 0.165
Energy 15.25 meV per atom.

O14: a 7.350, b 7.362, c 9.583, α 98.9, β 99.7, γ 118.0
Al 0.726 0.838 0.525
Zn 0.977 0.237 0.012
Al 0.702 0.791 0.015
Al 0.243 0.620 0.514
Zn 0.181 0.983 0.068
Al 0.280 0.663 0.014
W 0.980 0.642 0.259
W 0.987 0.802 0.761
W 0.500 0.472 0.258
W 0.683 0.151 0.284
W 0.307 0.319 0.755
W 0.488 0.005 0.783
O 0.796 0.072 0.144
O 0.177 0.389 0.890
O 0.739 0.222 0.876
O 0.065 0.691 0.907
O 0.932 0.801 0.144
O 0.234 0.261 0.155
O 0.997 0.021 0.662
O 0.800 0.707 0.376
O 0.542 0.288 0.364
O 0.414 0.157 0.662
O 0.162 0.742 0.660
O 0.966 0.425 0.377
O 0.408 0.940 0.160
O 0.097 0.544 0.131
O 0.513 0.642 0.122
O 0.472 0.824 0.912
O 0.893 0.927 0.910
O 0.566 0.524 0.869
O 0.718 0.026 0.422
O 0.433 0.602 0.403
O 0.537 0.859 0.633
O 0.252 0.429 0.612
O 0.219 0.806 0.404
O 0.737 0.634 0.631
O 0.295 0.078 0.877
O 0.686 0.388 0.163
Energy 15.75 meV per atom.

O15: a 7.341, b 7.427, c 9.600, α 98.6, β 99.6, γ 118.6
Al 0.718 0.836 0.520
Zn 0.976 0.239 0.016
Al 0.708 0.796 0.019
Al 0.240 0.615 0.515
Al 0.170 0.972 0.047
Zn 0.278 0.657 0.010
W 0.984 0.650 0.262
W 0.980 0.794 0.750
W 0.498 0.469 0.258
W 0.681 0.156 0.285
W 0.311 0.322 0.758
W 0.494 0.007 0.784
O 0.794 0.073 0.147
O 0.164 0.363 0.882
O 0.746 0.229 0.870
O 0.054 0.705 0.911
O 0.962 0.823 0.147
O 0.243 0.238 0.143
O 0.991 0.011 0.659
O 0.802 0.710 0.377
O 0.547 0.298 0.370
O 0.407 0.153 0.664
O 0.155 0.733 0.660
O 0.962 0.424 0.381
O 0.399 0.971 0.157
O 0.087 0.531 0.141
O 0.530 0.645 0.129
O 0.493 0.837 0.908
O 0.912 0.938 0.920
O 0.571 0.529 0.873
O 0.704 0.019 0.416
O 0.425 0.595 0.400
O 0.535 0.859 0.630
O 0.254 0.429 0.615
O 0.221 0.803 0.409
O 0.722 0.627 0.630
O 0.296 0.071 0.883
O 0.691 0.395 0.167
Energy 21.20 meV per atom.

## Every temperature

Canonical Monte Carlo (mchammer), cooling 16 boxes of 6×6×6 cells with 1296 shared sites, for about 218 kept sweeps at each temperature. Energies are from the lowest ordering in DFT, and ± is the standard error over the boxes. Vibrations are left out. The random limit has 11.86 meV per atom (± 1.25 over refits, in its height over the lowest ordering's fitted energy), and an entropy of 0.1005 k per atom, from which the rest is integrated. Its error grows on cooling, and can take it below zero
| T (K) | Energy (meV/atom) | Heat capacity (k per shared site) | Entropy (k/atom) | Free energy (meV/atom) |
| --- | --- | --- | --- | --- |
| 40000 | 11.41 ± 0.01 | 0.001 ± 0.000 | 0.1004 | −334.79 |
| 16000 | 10.92 ± 0.01 | 0.004 ± 0.000 | 0.1002 | −127.21 |
| 9000 | 10.29 ± 0.01 | 0.010 ± 0.000 | 0.0995 | −66.92 |
| 6000 | 9.55 ± 0.01 | 0.026 ± 0.001 | 0.0984 | −41.30 |
| 4000 | 8.51 ± 0.01 | 0.058 ± 0.002 | 0.0958 | −24.53 |
| 3000 | 7.45 ± 0.01 | 0.095 ± 0.004 | 0.0923 | −16.40 |
| 2400 | 6.51 ± 0.01 | 0.130 ± 0.004 | 0.0882 | −11.72 |
| 2000 | 5.69 ± 0.01 | 0.162 ± 0.006 | 0.0838 | −8.75 |
| 1700 | 4.92 ± 0.01 | 0.183 ± 0.005 | 0.0789 | −6.64 |
| 1450 | 4.23 ± 0.01 | 0.213 ± 0.005 | 0.0738 | −4.99 |
| 1200 | 3.45 ± 0.01 | 0.235 ± 0.012 | 0.0669 | −3.47 |
| 1050 | 2.97 ± 0.01 | 0.241 ± 0.007 | 0.0620 | −2.64 |
| 900 | 2.48 ± 0.01 | 0.234 ± 0.008 | 0.0561 | −1.87 |
| 780 | 2.08 ± 0.01 | 0.237 ± 0.011 | 0.0506 | −1.32 |
| 680 | 1.71 ± 0.01 | 0.258 ± 0.011 | 0.0446 | −0.90 |
| 600 | 1.41 ± 0.00 | 0.280 ± 0.008 | 0.0391 | −0.61 |
| 585 | 1.35 ± 0.00 | 0.310 ± 0.008 | 0.0381 | −0.56 |
| 563 | 1.26 ± 0.00 | 0.306 ± 0.012 | 0.0361 | −0.49 |
| 540 | 1.16 ± 0.00 | 0.302 ± 0.010 | 0.0340 | −0.42 |
| 520 | 1.07 ± 0.00 | 0.315 ± 0.010 | 0.0321 | −0.37 |
| 495 | 0.95 ± 0.00 | 0.334 ± 0.009 | 0.0294 | −0.30 |
| 473 | 0.85 ± 0.00 | 0.351 ± 0.012 | 0.0268 | −0.25 |
| 450 | 0.73 ± 0.00 | 0.366 ± 0.009 | 0.0240 | −0.20 |
| 428 | 0.63 ± 0.00 | 0.360 ± 0.013 | 0.0212 | −0.15 |
| 405 | 0.51 ± 0.00 | 0.338 ± 0.018 | 0.0179 | −0.12 |
| 390 | 0.43 ± 0.01 | 0.353 ± 0.020 | 0.0157 | −0.09 |
| 360 | 0.29 ± 0.01 | 0.257 ± 0.017 | 0.0112 | −0.06 |
| 340 | 0.22 ± 0.01 | 0.251 ± 0.026 | 0.0090 | −0.04 |
| 300 | 0.09 ± 0.00 | 0.082 ± 0.017 | 0.0041 | −0.02 |
| 260 | 0.05 ± 0.01 | 0.048 ± 0.008 | 0.0025 | −0.01 |
| 225 | 0.02 ± 0.00 | 0.013 ± 0.003 | 0.0011 | 0.00 |
| 195 | 0.01 ± 0.00 | 0.008 ± 0.004 | 0.0003 | 0.00 |
| 170 | 0.00 ± 0.00 | 0.000 ± 0.000 | 0.0000 | 0.00 |
| 145 | 0.00 ± 0.00 | 0.000 ± 0.000 | −0.0001 | 0.00 |
| 125 | 0.00 ± 0.00 | 0.000 ± 0.000 | −0.0001 | 0.00 |
| 105 | 0.00 ± 0.00 | 0.000 ± 0.000 | −0.0001 | 0.00 |
| 90 | 0.00 ± 0.00 | 0.000 ± 0.000 | −0.0001 | 0.00 |
| 75 | 0.00 ± 0.00 | 0.000 ± 0.000 | −0.0001 | 0.00 |
| 62 | 0.00 ± 0.00 | 0.000 ± 0.000 | −0.0001 | 0.00 |
| 50 | 0.00 ± 0.00 | 0.000 ± 0.000 | −0.0001 | 0.00 |
| 40 | 0.00 ± 0.00 | 0.000 ± 0.000 | −0.0001 | 0.00 |

Order of Al/Zn in those boxes. α is the Warren–Cowley parameter of a shell, with its number of neighbours: negative where unlike neighbours are commoner than by chance. The strongest wave's share of the occupations' variance, and the correlation beyond a quarter of the box along each axis (a root mean square), are near 0 without long-range order. Both leave out the order that comes from each element's preference for kinds of site, which the next table has, so they are also 0 in a crystal that is fully ordered in that way
| T (K) | α at 2.79 Å (0.333) | α at 2.83 Å (0.333) | α at 2.85 Å (0.333) | α at 2.90 Å (0.333) | α at 2.94 Å (0.333) | Strongest wave | Far along a | Far along b | Far along c |
| --- | --- | --- | --- | --- | --- | --- | --- | --- | --- |
| 40000 | 0.005 | −0.005 | 0.018 | 0.012 | 0.000 | 0.022 | 0.03 | 0.03 | 0.03 |
| 16000 | 0.013 | −0.005 | 0.030 | 0.023 | 0.000 | 0.022 | 0.03 | 0.03 | 0.03 |
| 9000 | 0.028 | −0.004 | 0.062 | 0.043 | 0.000 | 0.021 | 0.03 | 0.03 | 0.03 |
| 6000 | 0.052 | 0.000 | 0.103 | 0.061 | 0.000 | 0.021 | 0.03 | 0.03 | 0.03 |
| 4000 | 0.094 | 0.003 | 0.165 | 0.107 | 0.004 | 0.022 | 0.03 | 0.03 | 0.03 |
| 3000 | 0.145 | 0.003 | 0.244 | 0.159 | −0.003 | 0.021 | 0.03 | 0.03 | 0.03 |
| 2400 | 0.193 | 0.003 | 0.315 | 0.220 | −0.007 | 0.020 | 0.03 | 0.03 | 0.03 |
| 2000 | 0.254 | −0.012 | 0.390 | 0.272 | −0.024 | 0.020 | 0.03 | 0.03 | 0.03 |
| 1700 | 0.314 | −0.020 | 0.463 | 0.328 | −0.039 | 0.019 | 0.03 | 0.03 | 0.03 |
| 1450 | 0.368 | −0.037 | 0.531 | 0.382 | −0.060 | 0.019 | 0.03 | 0.03 | 0.03 |
| 1200 | 0.449 | −0.083 | 0.626 | 0.460 | −0.112 | 0.018 | 0.02 | 0.02 | 0.02 |
| 1050 | 0.503 | −0.135 | 0.682 | 0.510 | −0.159 | 0.017 | 0.02 | 0.02 | 0.02 |
| 900 | 0.567 | −0.204 | 0.750 | 0.566 | −0.237 | 0.017 | 0.02 | 0.02 | 0.02 |
| 780 | 0.630 | −0.296 | 0.805 | 0.633 | −0.324 | 0.016 | 0.02 | 0.02 | 0.02 |
| 680 | 0.687 | −0.402 | 0.856 | 0.690 | −0.429 | 0.015 | 0.02 | 0.02 | 0.02 |
| 600 | 0.742 | −0.519 | 0.895 | 0.747 | −0.542 | 0.014 | 0.02 | 0.02 | 0.02 |
| 585 | 0.749 | −0.535 | 0.903 | 0.753 | −0.556 | 0.014 | 0.02 | 0.02 | 0.02 |
| 563 | 0.766 | −0.579 | 0.913 | 0.770 | −0.601 | 0.013 | 0.02 | 0.02 | 0.02 |
| 540 | 0.787 | −0.626 | 0.924 | 0.791 | −0.646 | 0.012 | 0.02 | 0.02 | 0.02 |
| 520 | 0.802 | −0.667 | 0.934 | 0.806 | −0.684 | 0.012 | 0.02 | 0.02 | 0.02 |
| 495 | 0.826 | −0.729 | 0.945 | 0.829 | −0.745 | 0.011 | 0.01 | 0.01 | 0.01 |
| 473 | 0.848 | −0.784 | 0.954 | 0.851 | −0.798 | 0.010 | 0.01 | 0.01 | 0.01 |
| 450 | 0.869 | −0.846 | 0.963 | 0.873 | −0.858 | 0.009 | 0.01 | 0.01 | 0.01 |
| 428 | 0.892 | −0.907 | 0.970 | 0.894 | −0.917 | 0.008 | 0.01 | 0.01 | 0.01 |
| 405 | 0.914 | −0.974 | 0.978 | 0.917 | −0.981 | 0.006 | 0.01 | 0.01 | 0.01 |
| 390 | 0.929 | −1.018 | 0.983 | 0.931 | −1.025 | 0.005 | 0.01 | 0.01 | 0.01 |
| 360 | 0.956 | −1.099 | 0.990 | 0.958 | −1.103 | 0.003 | 0.00 | 0.00 | 0.00 |
| 340 | 0.968 | −1.137 | 0.993 | 0.970 | −1.140 | 0.002 | 0.00 | 0.00 | 0.00 |
| 300 | 0.991 | −1.210 | 0.998 | 0.991 | −1.211 | 0.001 | 0.00 | 0.00 | 0.00 |
| 260 | 0.995 | −1.227 | 0.999 | 0.995 | −1.227 | 0.000 | 0.00 | 0.00 | 0.00 |
| 225 | 0.998 | −1.241 | 1.000 | 0.998 | −1.241 | 0.000 | 0.00 | 0.00 | 0.00 |
| 195 | 0.999 | −1.247 | 1.000 | 0.999 | −1.247 | 0.000 | 0.00 | 0.00 | 0.00 |
| 170 | 1.000 | −1.249 | 1.000 | 1.000 | −1.249 | 0.000 | 0.00 | 0.00 | 0.00 |
| 145 | 1.000 | −1.250 | 1.000 | 1.000 | −1.250 | 0.000 | 0.00 | 0.00 | 0.00 |
| 125 | 1.000 | −1.250 | 1.000 | 1.000 | −1.250 | 0.000 | 0.00 | 0.00 | 0.00 |
| 105 | 1.000 | −1.250 | 1.000 | 1.000 | −1.250 | 0.000 | 0.00 | 0.00 | 0.00 |
| 90 | 1.000 | −1.250 | 1.000 | 1.000 | −1.250 | 0.000 | 0.00 | 0.00 | 0.00 |
| 75 | 1.000 | −1.250 | 1.000 | 1.000 | −1.250 | 0.000 | 0.00 | 0.00 | 0.00 |
| 62 | 1.000 | −1.250 | 1.000 | 1.000 | −1.250 | 0.000 | 0.00 | 0.00 | 0.00 |
| 50 | 1.000 | −1.250 | 1.000 | 1.000 | −1.250 | 0.000 | 0.00 | 0.00 | 0.00 |
| 40 | 1.000 | −1.250 | 1.000 | 1.000 | −1.250 | 0.000 | 0.00 | 0.00 | 0.00 |

The three sizes side by side, as 4×4×2 / 6×6×4 / 6×6×6 cells, with about 2667 / 434 / 218 kept sweeps at each temperature. A larger box whose energy stays above a smaller one's may have fallen out of equilibrium, and its entropy is then too high
| T (K) | Energy (meV/atom) | Heat capacity (k per shared site) | Strongest wave of Al/Zn |
| --- | --- | --- | --- |
| 40000 | 11.33 / 11.41 / 11.41 | 0.00 / 0.00 / 0.00 | 0.11 / 0.03 / 0.02 |
| 16000 | 10.85 / 10.93 / 10.92 | 0.00 / 0.00 / 0.00 | 0.11 / 0.03 / 0.02 |
| 9000 | 10.22 / 10.30 / 10.29 | 0.01 / 0.01 / 0.01 | 0.11 / 0.03 / 0.02 |
| 6000 | 9.50 / 9.56 / 9.55 | 0.03 / 0.03 / 0.03 | 0.11 / 0.03 / 0.02 |
| 4000 | 8.45 / 8.51 / 8.51 | 0.06 / 0.06 / 0.06 | 0.11 / 0.03 / 0.02 |
| 3000 | 7.41 / 7.48 / 7.45 | 0.10 / 0.09 / 0.10 | 0.11 / 0.03 / 0.02 |
| 2400 | 6.48 / 6.52 / 6.51 | 0.13 / 0.14 / 0.13 | 0.10 / 0.03 / 0.02 |
| 2000 | 5.65 / 5.67 / 5.69 | 0.17 / 0.17 / 0.16 | 0.10 / 0.03 / 0.02 |
| 1700 | 4.89 / 4.92 / 4.92 | 0.20 / 0.19 / 0.18 | 0.09 / 0.03 / 0.02 |
| 1450 | 4.17 / 4.21 / 4.23 | 0.22 / 0.21 / 0.21 | 0.09 / 0.03 / 0.02 |
| 1200 | 3.41 / 3.47 / 3.45 | 0.22 / 0.22 / 0.24 | 0.09 / 0.03 / 0.02 |
| 1050 | 2.94 / 2.99 / 2.97 | 0.24 / 0.23 / 0.24 | 0.08 / 0.02 / 0.02 |
| 900 | 2.47 / 2.49 / 2.48 | 0.25 / 0.24 / 0.23 | 0.08 / 0.02 / 0.02 |
| 780 | 2.05 / 2.05 / 2.08 | 0.25 / 0.25 / 0.24 | 0.07 / 0.02 / 0.02 |
| 680 | 1.70 / 1.71 / 1.71 | 0.27 / 0.29 / 0.26 | 0.07 / 0.02 / 0.01 |
| 600 | 1.40 / 1.39 / 1.41 | 0.30 / 0.30 / 0.28 | 0.06 / 0.02 / 0.01 |
| 585 | 1.33 / 1.35 / 1.35 | 0.31 / 0.29 / 0.31 | 0.06 / 0.02 / 0.01 |
| 563 | 1.23 / 1.25 / 1.26 | 0.33 / 0.31 / 0.31 | 0.05 / 0.02 / 0.01 |
| 540 | 1.14 / 1.15 / 1.16 | 0.33 / 0.32 / 0.30 | 0.05 / 0.02 / 0.01 |
| 520 | 1.04 / 1.06 / 1.07 | 0.32 / 0.34 / 0.32 | 0.05 / 0.02 / 0.01 |
| 495 | 0.92 / 0.95 / 0.95 | 0.38 / 0.34 / 0.33 | 0.04 / 0.01 / 0.01 |
| 473 | 0.81 / 0.84 / 0.85 | 0.37 / 0.35 / 0.35 | 0.04 / 0.01 / 0.01 |
| 450 | 0.68 / 0.73 / 0.73 | 0.40 / 0.36 / 0.37 | 0.03 / 0.01 / 0.01 |
| 428 | 0.59 / 0.61 / 0.63 | 0.38 / 0.38 / 0.36 | 0.03 / 0.01 / 0.01 |
| 405 | 0.46 / 0.50 / 0.51 | 0.40 / 0.38 / 0.34 | 0.02 / 0.01 / 0.01 |
| 390 | 0.35 / 0.43 / 0.43 | 0.41 / 0.31 / 0.35 | 0.02 / 0.01 / 0.01 |
| 360 | 0.21 / 0.29 / 0.29 | 0.31 / 0.31 / 0.26 | 0.01 / 0.00 / 0.00 |
| 340 | 0.17 / 0.21 / 0.22 | 0.26 / 0.28 / 0.25 | 0.01 / 0.00 / 0.00 |
| 300 | 0.05 / 0.10 / 0.09 | 0.11 / 0.15 / 0.08 | 0.00 / 0.00 / 0.00 |
| 260 | 0.01 / 0.04 / 0.05 | 0.02 / 0.06 / 0.05 | 0.00 / 0.00 / 0.00 |
| 225 | 0.00 / 0.01 / 0.02 | 0.01 / 0.01 / 0.01 | 0.00 / 0.00 / 0.00 |
| 195 | 0.00 / 0.00 / 0.01 | 0.01 / 0.00 / 0.01 | 0.00 / 0.00 / 0.00 |
| 170 | 0.00 / 0.00 / 0.00 | 0.00 / 0.00 / 0.00 | 0.00 / 0.00 / 0.00 |
| 145 | 0.00 / 0.00 / 0.00 | 0.00 / 0.00 / 0.00 | 0.00 / 0.00 / 0.00 |
| 125 | 0.00 / 0.00 / 0.00 | 0.00 / 0.00 / 0.00 | 0.00 / 0.00 / 0.00 |
| 105 | 0.00 / 0.00 / 0.00 | 0.00 / 0.00 / 0.00 | 0.00 / 0.00 / 0.00 |
| 90 | 0.00 / 0.00 / 0.00 | 0.00 / 0.00 / 0.00 | 0.00 / 0.00 / 0.00 |
| 75 | 0.00 / 0.00 / 0.00 | 0.00 / 0.00 / 0.00 | 0.00 / 0.00 / 0.00 |
| 62 | 0.00 / 0.00 / 0.00 | 0.00 / 0.00 / 0.00 | 0.00 / 0.00 / 0.00 |
| 50 | 0.00 / 0.00 / 0.00 | 0.00 / 0.00 / 0.00 | 0.00 / 0.00 / 0.00 |
| 40 | 0.00 / 0.00 / 0.00 | 0.00 / 0.00 / 0.00 | 0.00 / 0.00 / 0.00 |
